# Carrier masses: Yb2Os3S8O24, polymorph S8

The nominal charges in Yb2Os3S8O24 are Yb +2, Os +4, S +4 and O -2.

Conditions
Spin–orbit coupling is left out, though it's strong in the open f shell of Yb. So the moments are of spin alone, and wherever f states carry the current these values may be off by far more than their error bars.
The open shells' filling is the one in which this run settled, from one start. If another filling lies lower, the gap could differ, and the masses by far more than their error bars.

Band edges (VASP, r²SCAN+U without spin–orbit coupling; interpolated by BoltzTraP2)
| State | Share that it stands for at 300 K | k-points | Valence top (eV) | Conduction bottom (eV) | Gap (eV) | Fit's miss at held-out points (meV) |
| --- | --- | --- | --- | --- | --- | --- |
| S8 | 1.00 | 449 | 3.744 | 4.146 | 0.402 | 0.2 |

Spins
U − J is 5.7 eV on Yb f, as fixed by matching HSE06's gap in this compound; 1.4 eV on Os d, as fixed by matching half of HSE06's gap in this compound. In the run that relaxed it, with no Hubbard term, the cell was a metal. The moments were started parallel, which needn't be the lowest order, with a net 3 μB, and the cell ended with 4.0. That state is kept at every temperature. That parts the two spins' edges by 6 meV for holes and 201 meV for electrons. Once heat disorders the moments both spins would count alike, which can double a band's effective density of states and add up to (k/e) ln 2 to the size of its Seebeck coefficient.

Effective masses at 300 K and a net doping of 10¹⁷ per cm³, in mₑ (BoltzTraP2; the conductivity mass is the harmonic mean of three perpendicular axes; k and [u v w], a lattice direction within 8°, refer to the cell that was run, which may be oblique and unlike the conventional one, and directions in round brackets are Cartesian in its frame; ± is the largest change with a tenth of the k-points left out)
| State | Carriers | Edge at k | Valleys there, with spin | Band's width (eV) | Conductivity mass | Lightest | Heaviest | Density-of-states mass |
| --- | --- | --- | --- | --- | --- | --- | --- | --- |
| S8 | holes | (0, 0.5, 0) | 1 | 0.52 | 0.980 ± 0.008 | 0.33 along [1 1 0] | over 30 along [−1 2 2] | 5.5 |
| S8 | electrons | (0.5, 0.5, 0.5) | 1 | 0.01 | over 30 | over 30 along [1 1 0] | over 30 along [0 1 2] | flat |

The undoped crystal, with the gap for atoms at rest as these bands have it
| State | T (K) | Gap (eV) | N_c (per cm³) | N_v (per cm³) | Carriers of each kind (per cm³) |
| --- | --- | --- | --- | --- | --- |
| S8 | 300 | 0.40 | 1.8×10²¹ | 3.2×10²⁰ | 3.2×10¹⁷ |
| S8 | 600 | 0.40 | 2.4×10²¹ | 6.2×10²⁰ | 2.5×10¹⁹ |
| S8 | 900 | 0.40 | 2.8×10²¹ | 8.5×10²⁰ | 1.2×10²⁰ |

No mobility from the Boltzmann equation
For holes and electrons: Moments that heat has disordered would scatter the carriers and change their bands, which this calculation leaves out.

Wall time and hardware
VASP, r²SCAN+U, the density and the bands at 449 k-points, with their fit; 37 atoms; 15732 s on 60 CPUs (AMD EPYC)
BoltzTraP2, four fits of the bands with their transport sums; 37 atoms; 63 s on 4 CPUs (AMD EPYC)
BoltzTraP2, one fit with the sums for the Hall factor; 37 atoms; 45 s on 16 CPUs (AMD EPYC)
